# HSE06 under pressure for F3-1: YbVPSe2NO13

Its self-consistent runs, the preliminary ones and those for corrections included. Energies and band edges depend on the cutoff and k-points, and different programs and functionals share no zero. A gap that is reported also takes in k-points off these meshes
| Program | Functional | Cutoff (eV) | Cell | Å³/atom | k-points | Energy (eV) | Band edges on its mesh (eV) | Pressure (GPa) | Largest force (eV/Å) |
| --- | --- | --- | --- | --- | --- | --- | --- | --- | --- |
| Our DFT code | r2scan+rvv10 (spin) | 500 | Yb2V2P2N2Se4O26 | 13.543 | 43 | −72403.57138 | 4.0915 4.8897 | 0.030 | 0.0021 |
| Our DFT code | r2scan+rvv10 (spin) | 500 | Yb2V2P2N2Se4O26 | 13.679 | 43 | −72403.55361 | 3.9712 4.7557 | −0.469 | 0.0019 |
| Our DFT code | r2scan+rvv10 (spin) | 500 | Yb2V2P2N2Se4O26 | 13.679 | 43 | −72403.56615 | 3.9815 4.7541 | −0.273 | 0.0020 |
| Our DFT code | r2scan+rvv10 (spin) | 500 | Yb2V2P2N2Se4O26 | 13.679 | 43 | −72403.55890 | 3.9857 4.7500 | −0.416 | 0.0014 |
| Our DFT code | r2scan+rvv10 (spin) | 500 | Yb2V2P2N2Se4O26 | 13.543 | 43 | −72403.56275 | 4.0907 4.8865 | 0.060 | 0.0020 |
| Our DFT code | r2scan+rvv10 (spin) | 500 | Yb2V2P2N2Se4O26 | 13.543 | 43 | −72403.56475 | 4.0923 4.8832 | 0.114 | 0.0017 |
| Our DFT code | r2scan+rvv10 (spin) | 500 | Yb2V2P2N2Se4O26 | 13.543 | 43 | −72403.56459 | 4.0920 4.8867 | 0.020 | 0.0010 |
| Our DFT code | r2scan+rvv10 (spin) | 500 | Yb2V2P2N2Se4O26 | 13.275 | 43 | −72403.54501 | 4.3462 5.1708 | 0.770 | 0.0018 |
| Our DFT code | r2scan+rvv10 (spin) | 500 | Yb2V2P2N2Se4O26 | 13.817 | 43 | −72403.55261 | 3.8697 4.6181 | −0.618 | 0.0019 |
| Our DFT code | r2scan+rvv10 (spin) | 500 | Yb2V2P2N2Se4O26 | 13.275 | 43 | −72403.54513 | 4.3460 5.1706 | 0.778 | 0.0012 |
| Our DFT code | r2scan+rvv10 (spin) | 500 | Yb2V2P2N2Se4O26 | 13.817 | 43 | −72403.55247 | 3.8530 4.6231 | −0.627 | 0.0020 |
| Our DFT code | hse06 (spin) | 500 | Yb2V2P2N2Se4O26 | 13.543 | 8 | −72313.11768 | 3.4282 6.4520 |  |  |
| Our DFT code | r2scan+rvv10 (spin) | 500 | Yb2V2P2N2Se4O26 | 13.275 | 43 | −72403.54512 | 4.3460 5.1708 |  |  |
| Our DFT code | r2scan+rvv10 (spin) | 500 | Yb2V2P2N2Se4O26 | 13.543 | 43 | −72403.57138 | 4.0915 4.8900 |  |  |
| Our DFT code | r2scan+rvv10 (spin) | 500 | Yb2V2P2N2Se4O26 | 13.817 | 43 | −72403.55247 | 3.8529 4.6230 |  |  |
| Our DFT code | hse06 (spin) | 500 | Yb2V2P2N2Se4O26 | 13.275 | 8 | −72312.98580 | 3.6953 6.7539 |  |  |
| Our DFT code | hse06 (spin) | 500 | Yb2V2P2N2Se4O26 | 13.543 | 8 | −72313.14245 | 3.4413 6.4786 |  |  |
| Our DFT code | hse06 (spin) | 500 | Yb2V2P2N2Se4O26 | 13.817 | 8 | −72313.25187 | 3.2153 6.2102 |  |  |
